# A search for hops corrected by DFT for S326: Cr2SnCl10

Its self-consistent runs. VASP's pressures are less well converged than its energies
| Program | Functional | Cutoff (eV) | Cell | Å³/atom | k-points | Energy (eV) | Pressure (GPa) | Largest force (eV/Å) |
| --- | --- | --- | --- | --- | --- | --- | --- | --- |
| VASP | r2scan+rvv10 (spin, charge +1) | 600 | Cr8Sn4Cl39 | 24.103 | 1 | −527.11568 | −1.477 | 0.3839 |
| VASP | r2scan+rvv10 (spin, charge +1) | 600 | Cr8Sn4Cl39 | 24.103 | 1 | −526.99793 | −0.983 | 0.9303 |
| VASP | r2scan+rvv10 (spin, charge +1) | 600 | Cr8Sn4Cl39 | 24.103 | 1 | −527.15944 | −1.210 | 0.0672 |
| VASP | r2scan+rvv10 (spin, charge +1) | 600 | Cr8Sn4Cl39 | 24.103 | 1 | −526.22732 | −1.186 | 0.4112 |
| VASP | r2scan+rvv10 (spin, charge +1) | 600 | Cr8Sn4Cl39 | 24.103 | 1 | −526.24534 | −0.901 | 0.2901 |
| VASP | r2scan+rvv10 (spin, charge +1) | 600 | Cr8Sn4Cl39 | 24.103 | 1 | −526.18747 | −1.142 | 0.3383 |
| VASP | r2scan+rvv10 (spin, charge +1) | 600 | Cr8Sn4Cl39 | 24.103 | 1 | −526.20689 | −0.852 | 0.1545 |
| VASP | r2scan+rvv10 (spin, charge +1) | 600 | Cr8Sn4Cl39 | 24.103 | 1 | −526.22851 | −1.157 | 0.3151 |
| VASP | r2scan+rvv10 (spin, charge +1) | 600 | Cr8Sn4Cl39 | 24.103 | 1 | −526.24113 | −0.887 | 0.1424 |
| VASP | r2scan+rvv10 (spin, charge +1) | 600 | Cr8Sn4Cl39 | 24.103 | 1 | −525.94697 | −1.522 | 0.5925 |
| VASP | r2scan+rvv10 (spin, charge +1) | 600 | Cr8Sn4Cl39 | 24.103 | 1 | −526.08618 | −1.109 | 0.4515 |
| VASP | r2scan+rvv10 (spin, charge +1) | 600 | Cr8Sn4Cl39 | 24.103 | 1 | −526.18807 | −1.229 | 0.0768 |
| VASP | r2scan+rvv10 (spin, charge +1) | 600 | Cr8Sn4Cl39 | 24.103 | 1 | −526.20663 | −1.186 | 0.3164 |
